# Phonons of Sr2MnCl6 in DFT: Sr6Eu3Mn2CoCl24

Calculated with VASP (r²SCAN+rVV10) and phonopy.

## The displacements

| Run | Atom | Displacement (Å) | Energy above the undisplaced cell (meV) | Restoring force over displacement (eV/Å²) | Electronic steps |
| --- | --- | --- | --- | --- | --- |
| 1 | Sr 1 | −0.0200 0.0000 0.0000 | 0.92 | 3.940 | 26 |
| 2 | Sr 1 | 0.0092 −0.0112 −0.0137 | 0.75 | 3.846 | 23 |
| 3 | Sr 1 | −0.0092 −0.0112 0.0137 | 0.90 | 4.679 | 24 |
| 4 | Mn 17 | −0.0200 0.0000 0.0000 | 1.13 | 5.423 | 24 |
| 5 | Mn 17 | 0.0092 −0.0112 −0.0137 | 1.46 | 6.938 | 26 |
| 6 | Mn 17 | −0.0092 −0.0112 0.0137 | 1.28 | 6.087 | 26 |
| 7 | Cl 25 | −0.0200 0.0000 0.0000 | 0.63 | 3.372 | 24 |
| 8 | Cl 25 | 0.0092 −0.0112 −0.0137 | 1.23 | 5.534 | 24 |
| 9 | Cl 25 | −0.0092 −0.0112 0.0137 | 0.80 | 4.408 | 26 |
| 10 | Cl 29 | −0.0200 0.0000 0.0000 | 0.48 | 2.711 | 26 |
| 11 | Cl 29 | 0.0092 −0.0112 −0.0137 | 0.77 | 3.331 | 27 |
| 12 | Cl 29 | −0.0092 −0.0112 0.0137 | 0.45 | 2.820 | 26 |
| 13 | Cl 33 | −0.0200 0.0000 0.0000 | 0.87 | 4.576 | 27 |
| 14 | Cl 33 | 0.0092 −0.0112 −0.0137 | 0.75 | 3.470 | 28 |
| 15 | Cl 33 | −0.0092 −0.0112 0.0137 | 0.85 | 4.078 | 28 |
| 16 | Sr 1 | 0.0200 0.0000 −0.0000 | 0.69 | 3.820 | 23 |
| 17 | Sr 1 | −0.0092 0.0112 0.0137 | 0.86 | 3.822 | 23 |
| 18 | Sr 1 | 0.0092 0.0112 −0.0137 | 1.04 | 4.713 | 25 |
| 19 | Cl 25 | 0.0200 0.0000 −0.0000 | 0.84 | 3.508 | 22 |
| 20 | Cl 25 | −0.0092 0.0112 0.0137 | 1.08 | 5.761 | 26 |
| 21 | Cl 25 | 0.0092 0.0112 −0.0137 | 0.97 | 4.184 | 27 |
| 22 | Cl 29 | 0.0200 0.0000 −0.0000 | 0.66 | 2.724 | 23 |
| 23 | Cl 29 | −0.0092 0.0112 0.0137 | 0.64 | 3.455 | 27 |
| 24 | Cl 29 | 0.0092 0.0112 −0.0137 | 0.73 | 2.797 | 24 |
| 25 | Cl 33 | 0.0200 0.0000 −0.0000 | 1.06 | 4.779 | 25 |
| 26 | Cl 33 | −0.0092 0.0112 0.0137 | 0.69 | 3.382 | 22 |
| 27 | Cl 33 | 0.0092 0.0112 −0.0137 | 0.85 | 4.195 | 26 |
| 28 | Mn 17 | 0.0200 0.0000 −0.0000 | 1.12 | 5.433 | 27 |
| 29 | Mn 17 | −0.0092 0.0112 0.0137 | 1.48 | 6.933 | 23 |
| 30 | Mn 17 | 0.0092 0.0112 −0.0137 | 1.29 | 6.090 | 23 |

## The run that the report quotes

```
DAV:  17    -0.896380002756E+03   -0.98380E-04   -0.47063E-04  2864   0.792E-02    0.986E-02
DAV:  18    -0.896379660719E+03    0.34204E-03   -0.14408E-04  2704   0.665E-02    0.903E-02
DAV:  19    -0.896379416088E+03    0.24463E-03   -0.24129E-05  1984   0.370E-02    0.519E-02
DAV:  20    -0.896379381783E+03    0.34305E-04   -0.45091E-06  1424   0.159E-02    0.263E-02
DAV:  21    -0.896379316041E+03    0.65742E-04   -0.11940E-05  1752   0.233E-02    0.302E-02
DAV:  22    -0.896379318534E+03   -0.24923E-05   -0.27421E-06  1288   0.175E-02    0.169E-02
DAV:  23    -0.896379316376E+03    0.21581E-05   -0.36164E-06  1304   0.175E-02
   1 F= -.89637932E+03 E0= -.89637932E+03  d E =-.804483E-11  mag=    39.9999
```

```
  FREE ENERGIE OF THE ION-ELECTRON SYSTEM (eV)
  ---------------------------------------------------
  free  energy   TOTEN  =      -896.37931638 eV

  energy  without entropy=     -896.37931638  energy(sigma->0) =     -896.37931638
 POSITION                                       TOTAL-FORCE (eV/Angst)
 -----------------------------------------------------------------------------------
     -5.89271     -7.32907     -6.96876        -0.004169      0.001295      0.001242
      0.55069     -7.32907     -6.97618        -0.002846     -0.000857      0.002127
    -12.07765     -7.32907      2.26794        -0.001392     -0.002689     -0.000784
     -5.63425     -7.32907      2.26052        -0.004039     -0.000667      0.000809
     -5.54211     -5.26996     -4.08841        -0.002913      0.001402      0.003465
      0.90129     -5.26996     -4.09583        -0.003327     -0.000549      0.005837
    -11.72704     -5.26996      5.14828        -0.002408     -0.002470      0.003921
     -5.28364     -5.26996      5.14086        -0.005788     -0.001441      0.003874
     -5.34004     -5.03731     -0.51166        -0.006249      0.000651     -0.002363
    -11.78344     -5.03731     -0.50424        -0.006151     -0.000321     -0.002286
     -5.34004    -12.59220     -0.51166        -0.003855      0.001326     -0.001356
    -11.78344    -12.59220     -0.50424        -0.008953      0.006090      0.003853
    -10.63923     -8.81476      5.14484         0.007415     -0.000907     -0.000114
     -4.19583     -8.81476      5.13742         0.005184     -0.000420      0.001148
     -4.45430     -8.81476     -4.09185         0.006597      0.001869      0.002031
      1.98910     -8.81476     -4.09927         0.005543      0.001912      0.003884
     -4.25223     -1.49252     -0.51510         0.003465     -0.001031     -0.005481
    -10.69563     -1.49252     -0.50768         0.002678     -0.003203     -0.005135
     -4.25223     -9.04741     -0.51510         0.004011     -0.000148     -0.004401
    -10.69563     -9.04741     -0.50768        -0.005301      0.014590     -0.001690
    -10.34502    -11.10651      2.37267        -0.009036      0.004539      0.050100
     -3.90162    -11.10651      2.36525         0.004262     -0.000063     -0.000633
    -10.34502     -3.55163      2.37267         0.003545     -0.001429     -0.001170
     -3.90162     -3.55163      2.36525         0.003471     -0.000632     -0.001359
     -6.99409     -7.78070      6.98360         0.003422      0.000284     -0.001062
    -13.43749     -7.78070      6.99102         0.005845     -0.001740     -0.002546
     -0.80915     -7.78070     -2.25310         0.004557      0.000380      0.000267
     -7.25255     -7.78070     -2.24568         0.002918      0.002609     -0.000490
     -7.34469     -9.83981      4.10325         0.001143     -0.000110     -0.006389
    -13.78810     -9.83981      4.11067         0.004467     -0.000934     -0.006121
     -1.15976     -9.83981     -5.13344         0.003688      0.000755     -0.004682
     -7.60316     -9.83981     -5.12602         0.003974      0.002715     -0.006971
     -7.54677    -10.07246      0.52650         0.002909      0.004305      0.008097
     -1.10337    -10.07246      0.51908         0.008698     -0.000191      0.002697
     -7.54677     -2.51758      0.52650         0.006243     -0.001974      0.001849
     -1.10337     -2.51758      0.51908         0.006154     -0.001128      0.001581
     -2.24757     -6.29502     -5.13000        -0.006675      0.000341     -0.000272
     -8.69097     -6.29502     -5.12258        -0.005899      0.000293     -0.001963
     -8.43250     -6.29502      4.10669        -0.007219     -0.002010     -0.003225
    -14.87591     -6.29502      4.11411        -0.005067     -0.002590     -0.004256
     -8.63458    -13.61725      0.52994        -0.011974      0.014860      0.009094
     -2.19118    -13.61725      0.52252        -0.002893      0.001095      0.005848
     -8.63458     -6.06237      0.52994        -0.004275     -0.001817      0.005368
     -2.19118     -6.06237      0.52252        -0.003346      0.000496      0.004828
     -2.54178     -4.00326     -2.35783        -0.003676      0.000479      0.000414
     -8.98518     -4.00326     -2.35041        -0.003755     -0.000302      0.000696
     -2.54178    -11.55815     -2.35783        -0.002854      0.000833      0.000968
     -8.98518    -11.55815     -2.35041        -0.015457      0.005360      0.047366
     -9.67430    -11.32109      0.02487         0.048084     -0.066622     -0.115076
     -3.22170    -11.33233      0.00371        -0.002948     -0.001791     -0.001173
     -9.66510     -3.77744      0.01113        -0.000115      0.002864      0.000463
     -3.22170     -3.77744      0.00371        -0.000551      0.000619      0.001207
     -6.57263     -7.55489     -4.60722        -0.000715     -0.003231     -0.000779
     -0.12923     -7.55489     -4.61464         0.001020     -0.000719     -0.002104
    -12.75757     -7.55489      4.62948        -0.002918      0.003544      0.003471
     -6.31417     -7.55489      4.62206         0.001932      0.002182      0.000778
     -6.25774     -2.95156     -2.34785         0.003720     -0.003738      0.006875
      0.18566     -2.95156     -2.35527         0.006105     -0.004499      0.005376
     -6.25774    -10.50645     -2.34785        -0.005963     -0.012173      0.004440
      0.18566    -10.50645     -2.35527         0.005767     -0.011019     -0.000932
     -3.53659     -6.72900     -2.25566        -0.005097     -0.006143     -0.004010
     -9.97999     -6.72900     -2.24824        -0.003027     -0.001154     -0.008714
     -9.72153     -6.72900      6.98103        -0.006173     -0.004293     -0.003274
    -16.16493     -6.72900      6.98845         0.002351      0.010724      0.003681
     -9.35021     -8.38077      2.27050         0.012801      0.022294      0.012618
     -2.90681     -8.38077      2.26308         0.003823      0.007114      0.005683
     -3.16527     -8.38077     -6.96619         0.007325      0.009605     -0.000080
      3.27813     -8.38077     -6.97361         0.004785      0.004635      0.004737
     -6.62906    -12.15822      2.36269        -0.004575      0.000081     -0.009567
    -13.07246    -12.15822      2.37011        -0.015989     -0.001088     -0.004440
     -6.62906     -4.60333      2.36269        -0.004162      0.006577     -0.003538
    -13.07246     -4.60333      2.37011        -0.006151      0.007373     -0.002258
 -----------------------------------------------------------------------------------
    total drift:                                0.001991     -0.001784     -0.003790
```

## Frequencies at the wave vectors that the supercell holds, in THz

(0.500, 0.000, 0.500): 1.13 1.39 1.59 1.60 1.69 1.99 2.01 2.04 2.13 2.37 2.65 2.87 2.90 2.98 3.01 3.07 3.28 3.65 3.69 3.72 3.89 4.06 4.09 4.14 4.15 4.37 4.40 4.59 4.67 4.69 4.75 4.88 5.03 5.12 5.27 5.31 5.39 5.40 5.72 5.76 5.77 5.88 5.97 5.98 6.33 6.38 6.78 6.81 7.28 7.29 7.39 7.41 7.85 7.97

(0.000, 0.500, 0.500): 1.26 1.26 1.58 1.58 1.71 1.71 2.27 2.27 2.39 2.39 2.80 2.80 3.04 3.04 3.19 3.19 3.28 3.28 3.37 3.37 3.95 3.95 3.95 3.95 4.36 4.36 4.36 4.36 4.68 4.68 4.71 4.71 5.12 5.12 5.34 5.34 5.47 5.47 5.65 5.65 5.89 5.89 6.22 6.22 6.60 6.60 6.73 6.73 6.92 6.92 7.38 7.38 8.20 8.20

(0.500, 0.500, 0.000): 1.40 1.40 1.53 1.53 1.90 1.90 2.01 2.01 2.26 2.26 2.51 2.51 2.63 2.63 3.02 3.02 3.47 3.47 3.58 3.58 4.04 4.04 4.28 4.28 4.31 4.31 4.50 4.50 4.63 4.63 4.91 4.91 5.04 5.04 5.34 5.34 5.43 5.43 5.71 5.71 6.10 6.10 6.12 6.12 6.59 6.59 6.60 6.60 7.21 7.21 7.39 7.39 7.79 7.79

Further known sources of error: the phonons' missing dipole–dipole term.
